# The study of a defect for F1-1: LiInAgAuI6

Its self-consistent runs, the preliminary ones and those for corrections included. Energies and band edges depend on the cutoff and k-points, and different programs and functionals share no zero. A gap that is reported also takes in k-points off these meshes
| Program | Functional | Cutoff (eV) | Cell | Å³/atom | k-points | Energy (eV) | Band edges on its mesh (eV) | Pressure (GPa) | Largest force (eV/Å) |
| --- | --- | --- | --- | --- | --- | --- | --- | --- | --- |
| Our DFT code | r2scan+rvv10 | 500 | Li2Ag2Au2In2I12 | 37.026 | 7 | −143477.96490 | 4.8692 6.9580 | −0.126 | 0.0210 |
| Our DFT code | r2scan+rvv10 | 500 | Li2Ag2Au2In2I12 | 36.749 | 7 | −143477.96746 | 4.9585 7.0542 | −0.001 | 0.0005 |
| Our DFT code | r2scan+rvv10 | 500 | Li2Ag2Au2In2I12 | 36.749 | 31 | −143477.96835 | 4.9584 7.0542 | −0.001 | 0.0011 |
| Our DFT code | r2scan (the frozen core as stored) | 500 | Li2Ag2Au2In2I12 | 36.749 | 10 | −143517.31485 | 4.9744 7.0926 | 0.749 | 0.0310 |
| Our DFT code | r2scan (the frozen core as stored) | 500 | Li2Ag2Au2In2I12 | 36.749 | 31 | −143517.31586 | 4.9743 7.0926 | 0.748 | 0.0309 |
| Our DFT code | r2scan (the frozen core as stored) | 500 | Li2Ag2Au2In2I12 | 36.749 | 31 | −143517.31586 | 4.9743 7.0926 |  |  |
| Our DFT code | hse06 (the frozen core as stored) | 500 | Li2Ag2Au2In2I12 | 36.749 | 5 | −143327.73442 | 4.4665 7.2709 |  |  |
| Our DFT code | r2scan (the frozen core as stored) | 500 | Li2Ag2Au2In2I12 | 36.749 | 16 | −143517.31584 | 4.9415 7.0926 | 0.748 | 0.0309 |
| VASP | r2scan | 330 | Li2Ag2Au2In2I12 | 36.749 | 16 | −500.64777 |  | 0.577 | 0.0406 |
| VASP | r2scan+rvv10 | 330 | Li2Ag2Au2In2I12 | 36.749 | 16 | −495.55486 |  | −0.044 | 0.0221 |
| Our DFT code | r2scan | 500 | Li2Ag2Au2In2I12 | 36.749 | 10 | −143517.33190 | 4.9745 7.0946 | 0.750 | 0.0312 |
| Our DFT code | r2scan | 500 | Li2Ag2Au2In2I12 | 36.749 | 31 | −143517.33291 | 4.9744 7.0946 | 0.749 | 0.0311 |
| Our DFT code | r2scan | 500 | Li2Ag2Au2In2I12 | 36.749 | 10 | −143517.33190 | 4.9745 7.0946 |  |  |
| Our DFT code | r2scan | 500 | Li2Ag2Au2In2I12 | 36.749 | 13 | −143517.33276 | 4.9744 7.0946 |  |  |
| VASP | r2scan+rvv10 | 330 | Ag1 | 17.278 | 104 | −21.04334 |  | −2.380 | 0.0000 |
| VASP | r2scan+rvv10 | 330 | Au1 | 17.537 | 104 | −50.38524 |  | −2.522 | 0.0000 |
| VASP | r2scan+rvv10 | 330 | In1 | 26.256 | 183 | −22.21464 |  | −1.419 | 0.0000 |
| VASP | r2scan+rvv10 | 330 | Li1 | 21.007 | 104 | −2.31577 |  | 0.021 | 0.0000 |
| Our DFT code | r2scan+rvv10 (spin) | 500 | Li1I1 | 26.575 | 16 | −7733.70635 | 4.0216 8.9849 | −0.039 | 0.0000 |
| Our DFT code | r2scan+rvv10 | 500 | Li1I1 | 26.575 | 10 | −7733.70419 | 4.0231 9.1919 | −0.010 | 0.0000 |
| Our DFT code | r2scan+rvv10 | 500 | Li1I1 | 26.575 | 35 | −7733.70687 | 4.0224 9.0482 | −0.047 | 0.0000 |
| Our DFT code | r2scan+rvv10 (spin) | 500 | Au2Ag2I8 | 33.120 | 12 | −101734.41426 |  | −0.318 | 0.2285 |
| Our DFT code | r2scan+rvv10 | 500 | Au2Ag2I8 | 33.573 | 12 | −101734.44465 |  | −0.101 | 0.0363 |
| Our DFT code | r2scan+rvv10 | 500 | Au2Ag2I8 | 33.502 | 12 | −101734.44851 |  | 0.008 | 0.0042 |
| Our DFT code | r2scan+rvv10 | 500 | Au2Ag2I8 | 33.502 | 36 | −101734.45882 |  | −0.006 | 0.0125 |
| Our DFT code | r2scan+rvv10 (spin) | 420 | Au2Ag2I8 | 33.502 | 12 | −101733.68927 |  | 0.425 | 0.4067 |
| Our DFT code | r2scan+rvv10 | 420 | Au2Ag2I8 | 33.502 | 12 | −101734.41478 |  | 0.004 | 0.0048 |
| Our DFT code | r2scan+rvv10 (spin) | 500 | In1Ag1I4 | 42.815 | 8 | −43318.84584 | 3.6927 6.0581 | −0.578 | 0.0198 |
| Our DFT code | r2scan+rvv10 | 500 | In1Ag1I4 | 40.762 | 6 | −43318.87384 | 4.2966 6.5945 | −0.122 | 0.0346 |
| Our DFT code | r2scan+rvv10 | 500 | In1Ag1I4 | 40.762 | 26 | −43318.87572 | 4.2961 6.5943 | −0.126 | 0.0361 |
| Our DFT code | r2scan+rvv10 (spin) | 500 | Li4In4I16 | 40.375 | 6 | −143695.48747 | 2.9819 5.7033 | −0.440 | 0.0599 |
| Our DFT code | r2scan+rvv10 | 500 | Li4In4I16 | 37.848 | 5 | −143695.63183 | 3.7244 6.3545 | −0.007 | 0.0289 |
| Our DFT code | r2scan+rvv10 | 500 | Li4In4I16 | 37.848 | 18 | −143695.63479 | 3.7243 6.3544 | −0.007 | 0.0290 |
| Our DFT code | r2scan+rvv10 (spin) | 500 | I8Au2Ag2 | 36.073 | 12 | −101734.33519 |  | −0.792 | 0.1720 |
| Our DFT code | r2scan+rvv10 | 500 | I8Au2Ag2 | 33.927 | 12 | −101734.50433 |  | 0.014 | 0.0194 |
| Our DFT code | r2scan+rvv10 | 500 | I8Au2Ag2 | 33.927 | 51 | −101734.50986 |  | 0.007 | 0.0228 |
| Our DFT code | r2scan+rvv10 | 500 | I8Au2Ag2 | 33.927 | 35 | −101734.50979 |  | 0.007 | 0.0223 |
| Our DFT code | r2scan+rvv10 (spin) | 420 | I8Au2Ag2 | 33.927 | 13 | −101733.68918 |  | 0.548 | 0.4056 |
| Our DFT code | r2scan+rvv10 | 420 | I8Au2Ag2 | 33.927 | 13 | −101734.46862 |  | 0.013 | 0.0182 |

Its other runs
| Program | Run | Functional | Cutoff or basis | Atoms | k-mesh | Charge | Energy (eV) | Levels round the gap (eV) |
| --- | --- | --- | --- | --- | --- | --- | --- | --- |
| VASP | supercell | pbesol | 300 eV | 60 | one point |  | −164.08210 | 2.017 2.115 4.068 4.094 |
| VASP | supercell | pbesol | 300 eV | 59 | one point | -1 | −157.74657 | 2.022 2.124 3.889 3.926 |
| VASP | supercell | pbesol | 300 eV | 59 | one point | -1 | −157.53004 | 1.970 2.007 3.892 3.945 |
| VASP | supercell | pbesol | 300 eV | 59 | one point | -1 | −157.69746 | 2.079 2.117 3.885 3.909 |
| VASP | supercell | pbesol | 300 eV | 59 | one point | -1 | −157.53200 | 1.967 2.004 3.893 3.945 |
| VASP | supercell | pbesol | 300 eV | 59 | one point | +1 | −161.95967 | 1.905 1.963 2.072 3.961 |
| VASP | supercell | pbesol | 300 eV | 59 | one point | +1 | −161.94598 | 1.892 1.948 2.055 3.952 |
| VASP | supercell | pbesol | 300 eV | 59 | one point | +1 | −161.90744 | 1.877 2.026 3.983 4.035; 1.802 1.883 1.960 2.204 |
| VASP | supercell | pbesol | 300 eV | 59 | one point | -1 | −157.75182 | 2.039 2.134 3.876 3.908 |
| VASP | supercell | pbesol | 300 eV | 59 | one point |  | −159.82840 | 1.867 1.960 3.974 4.029; 1.865 1.913 2.021 3.977 |
| VASP | supercell | pbesol | 300 eV | 59 | one point |  | −159.89387 | 2.035 2.119 3.946 3.981; 1.965 2.089 2.238 3.952 |
| VASP | supercell | pbesol | 300 eV | 59 | one point |  | −159.82591 | 1.877 1.973 3.963 4.010; 1.879 1.923 2.033 3.965 |
| VASP | supercell | r2scan+rvv10 | 330 eV | 60 | one point |  | −1486.73172 | 1.993 2.087 4.473 4.474 |
| VASP | supercell | r2scan+rvv10 | 330 eV | 59 | one point | -1 | −1462.54486 | 2.021 2.120 4.294 4.323 |
| VASP | supercell | r2scan+rvv10 | 330 eV | 59 | one point | +1 | −1466.59146 | 1.881 1.950 2.051 4.318 |
| VASP | supercell | r2scan+rvv10 | 330 eV | 59 | one point |  | −1464.60063 | 1.972 2.101 4.330 4.386; 1.960 2.100 2.292 4.344 |
| VASP | supercell distorted for a carrier | pbesol | 300 eV | 59 | one point | -1 | −157.66436 | 2.133 2.302 3.850 3.876 |
| VASP | supercell distorted for a carrier | pbesol | 300 eV | 59 | one point | -1 | −157.67149 | 2.135 2.298 3.851 3.877 |
| VASP | supercell distorted for a carrier | pbesol | 300 eV | 59 | one point | -1 | −157.66158 | 2.131 2.314 3.848 3.874 |
| VASP | supercell distorted for a carrier | pbesol | 300 eV | 59 | one point | -1 | −157.62960 | 2.131 2.339 3.849 3.875 |
| VASP | supercell distorted for a carrier | pbesol | 300 eV | 59 | one point | -1 | −157.64662 | 2.135 2.327 3.844 3.871 |
| VASP | supercell distorted for a carrier | r2scan+rvv10 | 330 eV | 59 | one point | -1 | −1462.44882 | 2.119 2.323 4.237 4.268 |
| VASP | supercell | pbesol | 300 eV | 59 | one point | -1 | −157.75784 | 2.027 2.129 3.887 3.919 |
| VASP | supercell | pbesol | 300 eV | 60 | one point |  | −164.07906 | 2.009 2.103 4.074 4.098 |
| VASP | supercell | r2scan+rvv10 | 330 eV | 59 | one point | -1 | −1462.10233 | 2.220 2.748 4.245 4.279 |
